# A search for the voltage window for S2: Sr3V5F26

Its self-consistent runs, the preliminary ones and those for corrections included. Energies and band edges depend on the cutoff and k-points, and different programs and functionals share no zero
| Program | Functional | Cutoff (eV) | Cell | Å³/atom | k-points | Energy (eV) | Pressure (GPa) | Largest force (eV/Å) |
| --- | --- | --- | --- | --- | --- | --- | --- | --- |
| VASP | r2scan+rvv10 (spin) | 500 | V2F8 | 12.833 | 16 | −85.36349 |  | 0.4376 |
| VASP | r2scan+rvv10 (spin) | 600 | V2F8 | 11.940 | 10 | −85.44830 | 0.028 | 0.0085 |
| VASP | r2scan+rvv10 | 500 | V2F8 | 11.940 | 16 | −84.23731 |  | 0.2107 |
| VASP | r2scan+rvv10 (spin) | 500 | V2F8 | 11.940 | 16 | −85.43531 |  | 0.0118 |
| VASP | r2scan+rvv10 (spin) | 500 | V2F8 | 11.940 | 16 | −85.44695 |  | 0.0306 |
| VASP | r2scan+rvv10 (spin) | 500 | V4F16 | 11.940 | 8 | −170.87927 |  | 0.0228 |
| VASP | r2scan+rvv10 (spin) | 500 | V2F8 | 11.940 | 16 | −85.42981 |  | 0.0278 |
| VASP | r2scan+rvv10 (spin) | 500 | V4F16 | 11.940 | 8 | −170.90256 |  | 0.0377 |
| VASP | r2scan+rvv10 (spin) | 500 | V4F16 | 11.940 | 10 | −170.87144 |  | 0.0353 |
| VASP | r2scan+rvv10 (spin) | 500 | V2F8 | 11.940 | 16 | −85.43473 |  | 0.0121 |
| VASP | r2scan+rvv10 (spin) | 600 | V4F16 | 11.940 | 30 | −170.92324 | −0.016 | 0.0388 |
| VASP | r2scan+rvv10 (spin) | 500 | Sr1V1F6 | 12.629 | 12 | −81.25914 |  | 0.1935 |
| VASP | r2scan+rvv10 (spin) | 600 | Sr1V1F6 | 12.429 | 12 | −81.28409 | −0.035 | 0.0107 |
| VASP | r2scan+rvv10 (spin) | 600 | Sr1V1F6 | 12.429 | 60 | −81.28407 | 0.029 | 0.0108 |
| VASP | r2scan+rvv10 | 500 | Sr1V1F6 | 12.429 | 17 | −80.59653 |  | 0.1097 |
| VASP | r2scan+rvv10 (spin) | 500 | Sr1V1F6 | 12.429 | 17 | −81.26892 |  | 0.0099 |
| VASP | r2scan+rvv10 (spin) | 500 | Sr2V2F12 | 12.429 | 10 | −162.53605 |  | 0.0127 |
| VASP | r2scan+rvv10 (spin) | 500 | Sr2V2F12 | 12.429 | 24 | −162.54084 |  | 0.0145 |
| VASP | r2scan+rvv10 (spin) | 500 | Sr1V1F6 | 12.429 | 23 | −81.26947 |  | 0.0100 |
| VASP | r2scan+rvv10 (spin) | 600 | Sr1V1F6 | 12.429 | 38 | −81.28400 | 0.035 | 0.0108 |
| VASP | r2scan+rvv10 (spin) | 500 | V2F6 | 12.526 | 17 | −74.90308 |  | 0.2037 |
| VASP | r2scan+rvv10 (spin) | 600 | V2F6 | 11.898 | 17 | −74.95946 | −0.071 | 0.0141 |
| VASP | r2scan+rvv10 (spin) | 600 | V2F6 | 11.898 | 68 | −74.95831 | 0.022 | 0.0143 |
| VASP | r2scan+rvv10 | 500 | V2F6 | 11.898 | 30 | −72.20082 |  | 0.4497 |
| VASP | r2scan+rvv10 (spin) | 500 | V2F6 | 11.898 | 30 | −74.93812 |  | 0.0146 |
| VASP | r2scan+rvv10 (spin) | 500 | V2F6 | 11.898 | 30 | −74.87389 |  | 0.0699 |
| VASP | r2scan+rvv10 (spin) | 500 | V4F12 | 11.898 | 18 | −149.87204 |  | 0.0215 |
| VASP | r2scan+rvv10 (spin) | 500 | V4F12 | 11.898 | 18 | −149.73713 |  | 0.3425 |
| VASP | r2scan+rvv10 (spin) | 500 | V4F12 | 11.898 | 18 | −149.81740 |  | 0.0912 |
| VASP | r2scan+rvv10 (spin) | 500 | V2F6 | 11.898 | 33 | −74.93649 |  | 0.0146 |
| VASP | r2scan+rvv10 (spin) | 500 | V4F12 | 11.898 | 21 | −149.82437 |  | 0.0890 |
| VASP | r2scan+rvv10 (spin) | 500 | V2F6 | 11.898 | 39 | −74.94182 |  | 0.0180 |
| VASP | r2scan+rvv10 (spin) | 600 | V4F12 | 11.986 | 11 | −149.85810 | −0.024 | 0.0220 |
| VASP | r2scan+rvv10 (spin) | 600 | V4F12 | 11.955 | 11 | −149.89908 | 0.096 | 0.0099 |
| VASP | r2scan+rvv10 (spin) | 500 | Li2V1F6 | 9.759 | 14 | −69.76553 |  | 0.3040 |
| VASP | r2scan+rvv10 (spin) | 600 | Li2V1F6 | 9.668 | 14 | −69.69979 | −0.038 | 0.0042 |
| VASP | r2scan+rvv10 (spin) | 600 | Li2V1F6 | 9.665 | 18 | −69.69955 | 0.012 | 0.0024 |
| VASP | r2scan+rvv10 | 500 | Li2V1F6 | 9.665 | 24 | −69.19486 |  | 0.0559 |
| VASP | r2scan+rvv10 (spin) | 500 | Li2V1F6 | 9.665 | 24 | −69.77542 |  | 0.1924 |
| VASP | r2scan+rvv10 (spin) | 500 | Li4V2F12 | 9.665 | 34 | −139.69819 |  | 0.3253 |
| VASP | r2scan+rvv10 (spin) | 500 | Li2V1F6 | 9.665 | 33 | −69.68731 |  | 0.0092 |
| VASP | r2scan+rvv10 (spin) | 500 | Li4V2F12 | 9.665 | 12 | −139.50723 |  | 0.2057 |
| VASP | r2scan+rvv10 (spin) | 500 | Li4V2F12 | 9.665 | 40 | −139.70603 |  | 0.3214 |
| VASP | r2scan+rvv10 (spin) | 500 | Li2V1F6 | 9.664 | 39 | −69.85965 |  | 0.2166 |
| VASP | r2scan+rvv10 (spin) | 500 | Li2V1F6 | 9.665 | 19 | −69.68743 |  | 0.0085 |
| VASP | r2scan+rvv10 (spin) | 500 | Li2V1F6 | 9.664 | 39 | −69.86974 |  | 0.1364 |
| VASP | r2scan+rvv10 (spin) | 500 | Li4V2F12 | 9.664 | 34 | −139.71133 |  | 0.2143 |
| VASP | r2scan+rvv10 (spin) | 500 | Li4V2F12 | 9.664 | 34 | −139.73684 |  | 0.1345 |
| VASP | r2scan+rvv10 (spin) | 600 | Li4V2F12 | 9.699 | 15 | −139.77791 | 0.055 | 0.0143 |
| VASP | r2scan+rvv10 (spin) | 500 | Li4V2F10 | 10.333 | 12 | −128.24987 |  | 0.1798 |
| VASP | r2scan+rvv10 (spin) | 600 | Li4V2F10 | 10.229 | 12 | −128.29545 | −0.016 | 0.0171 |
| VASP | r2scan+rvv10 | 500 | Li4V2F10 | 10.229 | 12 | −124.83797 |  | 0.1337 |
| VASP | r2scan+rvv10 (spin) | 500 | Li4V2F10 | 10.229 | 12 | −128.27365 |  | 0.0246 |
| VASP | r2scan+rvv10 (spin) | 500 | Li4V2F10 | 10.229 | 12 | −128.27684 |  | 0.0221 |
| VASP | r2scan+rvv10 (spin) | 500 | Li8V4F20 | 10.229 | 7 | −256.57369 |  | 0.0196 |
| VASP | r2scan+rvv10 (spin) | 500 | Li4V2F10 | 10.229 | 14 | −128.27717 |  | 0.0245 |
| VASP | r2scan+rvv10 (spin) | 600 | Li4V2F10 | 10.229 | 40 | −128.29910 | −0.174 | 0.0159 |
| VASP | r2scan+rvv10 (spin) | 500 | V2F6 | 12.355 | 13 | −74.90256 |  | 0.0092 |
| VASP | r2scan+rvv10 (spin) | 600 | V2F6 | 11.830 | 13 | −74.94147 | 0.073 | 0.0065 |
| VASP | r2scan+rvv10 (spin) | 600 | V2F6 | 11.830 | 32 | −74.94137 | 0.055 | 0.0063 |
| VASP | r2scan+rvv10 | 500 | V2F6 | 11.830 | 16 | −72.21308 |  | 0.3949 |
| VASP | r2scan+rvv10 (spin) | 500 | V2F6 | 11.830 | 16 | −74.92649 |  | 0.0226 |
| VASP | r2scan+rvv10 (spin) | 500 | V2F6 | 11.830 | 16 | −74.88360 |  | 0.0073 |
| VASP | r2scan+rvv10 (spin) | 500 | V4F12 | 11.830 | 20 | −149.82065 |  | 0.2531 |
| VASP | r2scan+rvv10 (spin) | 500 | V4F12 | 11.830 | 8 | −149.81148 |  | 0.0546 |
| VASP | r2scan+rvv10 (spin) | 500 | V2F6 | 11.830 | 16 | −74.92643 |  | 0.0231 |
| VASP | r2scan+rvv10 (spin) | 600 | V4F12 | 11.951 | 12 | −149.89845 | −0.105 | 0.0122 |
| VASP | r2scan+rvv10 (spin) | 500 | Li2V2F8 | 10.636 | 9 | −101.54944 |  | 0.6344 |
| VASP | r2scan+rvv10 (spin) | 600 | Li2V2F8 | 10.526 | 9 | −101.60957 | −0.104 | 0.0301 |
| VASP | r2scan+rvv10 (spin) | 600 | Li2V2F8 | 10.526 | 30 | −101.60911 | −0.086 | 0.0295 |
| VASP | r2scan+rvv10 | 500 | Li2V2F8 | 10.526 | 13 | −98.43833 |  | 0.5430 |
| VASP | r2scan+rvv10 (spin) | 500 | Li2V2F8 | 10.526 | 13 | −101.59452 |  | 0.0324 |
| VASP | r2scan+rvv10 (spin) | 500 | Li2V2F8 | 10.526 | 13 | −101.54448 |  | 0.0345 |
| VASP | r2scan+rvv10 (spin) | 500 | Li4V4F16 | 10.526 | 14 | −202.20500 |  | 0.3216 |
| VASP | r2scan+rvv10 (spin) | 600 | Li2V2F8 | 10.526 | 27 | −101.60891 | −0.090 | 0.0295 |
